# A pull to the peak of the stress for S1: Zn3Ag2As2O9

Its self-consistent runs, the preliminary ones and those for corrections included. Energies and band edges depend on the cutoff and k-points, and different programs and functionals share no zero. A gap that is reported also takes in k-points off these meshes
| Program | Functional | Cutoff (eV) | Cell | Å³/atom | k-points | Energy (eV) | Band edges on its mesh (eV) | Pressure (GPa) | Largest force (eV/Å) |
| --- | --- | --- | --- | --- | --- | --- | --- | --- | --- |
| Our DFT code | r2scan+rvv10 | 500 | Ag2Zn3As2O9 | 12.529 | 26 | −40016.07672 | 7.8849 9.2170 | 0.007 | 0.0118 |
| Our DFT code | r2scan+rvv10 | 500 | Ag2Zn3As2O9 | 12.529 | 123 | −40016.07728 | 7.8927 9.2170 | 0.008 | 0.0116 |
| Our DFT code | r2scan+rvv10 | 500 | Ag2Zn3As2O9 | 12.584 | 50 | −40016.07186 | 7.8448 9.1522 | −0.284 | 0.0007 |
| Our DFT code | r2scan+rvv10 | 500 | Ag2Zn3As2O9 | 12.710 | 50 | −40016.06181 | 7.6954 8.9766 | −1.324 | 0.0020 |
| Our DFT code | r2scan+rvv10 | 500 | Ag2Zn3As2O9 | 12.710 | 50 | −40016.06221 | 7.6928 8.9757 | −1.333 | 0.0017 |
| Our DFT code | r2scan+rvv10 | 500 | Ag2Zn3As2O9 | 12.583 | 50 | −40016.06959 | 7.8464 9.1552 | −0.400 | 0.0015 |
| Our DFT code | r2scan+rvv10 | 500 | Ag2Zn3As2O9 | 12.583 | 50 | −40016.06757 | 7.8528 9.1497 | −0.190 | 0.0010 |
| Our DFT code | r2scan+rvv10 | 500 | Ag2Zn3As2O9 | 12.583 | 50 | −40016.06971 | 7.8657 9.1687 | 0.033 | 0.0009 |
| Our DFT code | r2scan+rvv10 | 500 | Ag2Zn3As2O9 | 12.588 | 50 | −40016.07214 | 7.8445 9.1506 | −0.270 | 0.0005 |
| Our DFT code | r2scan+rvv10 | 500 | Ag2Zn3As2O9 | 12.756 | 50 | −40016.00530 | 7.7001 8.9725 | −0.763 | 0.0010 |
| Our DFT code | r2scan+rvv10 | 500 | Ag2Zn3As2O9 | 12.769 | 50 | −40016.00545 | 7.6849 8.9555 | −0.863 | 0.0004 |
| Our DFT code | r2scan+rvv10 | 500 | Ag2Zn3As2O9 | 12.993 | 50 | −40015.89378 | 7.4986 8.7651 | −0.332 | 0.0016 |
| Our DFT code | r2scan+rvv10 | 500 | Ag2Zn3As2O9 | 12.999 | 50 | −40015.90059 | 7.4924 8.7758 | −0.403 | 0.0024 |
| Our DFT code | r2scan+rvv10 | 500 | Ag2Zn3As2O9 | 12.997 | 50 | −40015.90089 | 7.4949 8.7822 | −0.391 | 0.0012 |
| Our DFT code | r2scan+rvv10 | 500 | Ag2Zn3As2O9 | 12.998 | 50 | −40015.90090 | 7.4939 8.7814 | −0.389 | 0.0016 |
| Our DFT code | r2scan+rvv10 | 500 | Ag2Zn3As2O9 | 12.680 | 50 | −40016.04700 | 7.7605 9.0486 | −0.646 | 0.0012 |
| Our DFT code | r2scan+rvv10 | 500 | Ag2Zn3As2O9 | 12.676 | 50 | −40016.04701 | 7.7646 9.0534 | −0.617 | 0.0006 |
| Our DFT code | r2scan+rvv10 | 500 | Ag2Zn3As2O9 | 12.884 | 50 | −40015.94072 | 7.5982 8.8516 | −0.714 | 0.0021 |
| Our DFT code | r2scan+rvv10 | 500 | Ag2Zn3As2O9 | 12.890 | 50 | −40015.94170 | 7.5865 8.8478 | −0.761 | 0.0005 |
| Our DFT code | r2scan+rvv10 | 500 | Ag2Zn3As2O9 | 12.890 | 50 | −40015.94172 | 7.5850 8.8478 | −0.762 | 0.0012 |
| Our DFT code | r2scan+rvv10 | 500 | Ag2Zn3As2O9 | 12.723 | 50 | −40016.02791 | 7.7234 9.0031 | −0.765 | 0.0006 |
| Our DFT code | r2scan+rvv10 | 500 | Ag2Zn3As2O9 | 12.830 | 50 | −40015.97261 | 7.6349 8.8976 | −0.905 | 0.0006 |
| Our DFT code | r2scan+rvv10 | 500 | Ag2Zn3As2O9 | 12.831 | 50 | −40015.97267 | 7.6350 8.8960 | −0.908 | 0.0012 |
